# A shear to the peak of the stress for F1-1: KRbTlP3O9

Its self-consistent runs, the preliminary ones and those for corrections included. Energies and band edges depend on the cutoff and k-points, and different programs and functionals share no zero. A gap that is reported also takes in k-points off these meshes
| Program | Functional | Cutoff (eV) | Cell | Å³/atom | k-points | Energy (eV) | Band edges on its mesh (eV) | Pressure (GPa) | Largest force (eV/Å) |
| --- | --- | --- | --- | --- | --- | --- | --- | --- | --- |
| Our DFT code | r2scan+rvv10 | 500 | Rb4K4Tl4P12O36 | 15.476 | 7 | −94700.74392 | 3.6377 8.7797 | 0.002 | 0.0031 |
| Our DFT code | r2scan+rvv10 | 500 | Rb4K4Tl4P12O36 | 15.476 | 26 | −94700.74392 | 3.6593 8.7854 | 0.002 | 0.0031 |
| Our DFT code | r2scan+rvv10 | 500 | Rb4K4Tl4P12O36 | 15.476 | 10 | −94700.73291 | 3.6693 8.7854 | 0.007 | 0.0021 |
| Our DFT code | r2scan+rvv10 | 500 | Rb4K4Tl4P12O36 | 15.631 | 10 | −94700.71270 | 3.5508 8.6648 | −0.380 | 0.0021 |
| Our DFT code | r2scan+rvv10 | 500 | Rb4K4Tl4P12O36 | 15.631 | 10 | −94700.72151 | 3.5482 8.6617 | −0.294 | 0.0018 |
| Our DFT code | r2scan+rvv10 | 500 | Rb4K4Tl4P12O36 | 15.631 | 10 | −94700.71824 | 3.5386 8.6604 | −0.332 | 0.0007 |
| Our DFT code | r2scan+rvv10 | 500 | Rb4K4Tl4P12O36 | 15.476 | 10 | −94700.71895 | 3.6671 8.7804 | 0.024 | 0.0011 |
| Our DFT code | r2scan+rvv10 | 500 | Rb4K4Tl4P12O36 | 15.476 | 10 | −94700.73001 | 3.6684 8.7847 | −0.042 | 0.0019 |
| Our DFT code | r2scan+rvv10 | 500 | Rb4K4Tl4P12O36 | 15.470 | 10 | −94700.73746 | 3.6777 8.7959 | 0.008 | 0.0014 |
| Our DFT code | r2scan+rvv10 | 500 | Rb4K4Tl4P12O36 | 15.474 | 10 | −94700.73747 | 3.6736 8.7919 | 0.000 | 0.0010 |
| Our DFT code | r2scan+rvv10 | 500 | Rb4K4Tl4P12O36 | 15.468 | 10 | −94700.64098 | 3.7227 8.7845 | 0.029 | 0.0008 |
| Our DFT code | r2scan+rvv10 | 500 | Rb4K4Tl4P12O36 | 15.487 | 10 | −94700.64105 | 3.7082 8.7689 | −0.003 | 0.0020 |
| Our DFT code | r2scan+rvv10 | 500 | Rb4K4Tl4P12O36 | 15.484 | 10 | −94700.64109 | 3.7094 8.7709 | 0.000 | 0.0012 |
| Our DFT code | r2scan+rvv10 | 500 | Rb4K4Tl4P12O36 | 15.498 | 10 | −94700.34145 | 3.7887 8.7454 | 0.138 | 0.0013 |
| Our DFT code | r2scan+rvv10 | 500 | Rb4K4Tl4P12O36 | 15.568 | 10 | −94700.34366 | 3.7329 8.6912 | 0.009 | 0.0025 |
| Our DFT code | r2scan+rvv10 | 500 | Rb4K4Tl4P12O36 | 15.571 | 10 | −94700.34407 | 3.7285 8.6888 | −0.002 | 0.0010 |
| Our DFT code | r2scan+rvv10 | 500 | Rb4K4Tl4P12O36 | 15.658 | 10 | −94699.91082 | 3.7387 8.6075 | 0.208 | 0.0016 |
| Our DFT code | r2scan+rvv10 | 500 | Rb4K4Tl4P12O36 | 15.767 | 10 | −94699.92013 | 3.6534 8.5251 | 0.007 | 0.0009 |
| Our DFT code | r2scan+rvv10 | 500 | Rb4K4Tl4P12O36 | 15.768 | 10 | −94699.92048 | 3.6522 8.5238 | −0.000 | 0.0022 |
| Our DFT code | r2scan+rvv10 | 500 | Rb4K4Tl4P12O36 | 15.967 | 10 | −94699.48121 | 3.5305 8.3052 | 0.069 | 0.0014 |
| Our DFT code | r2scan+rvv10 | 500 | Rb4K4Tl4P12O36 | 16.006 | 10 | −94699.49450 | 3.5103 8.2801 | 0.007 | 0.0020 |
| Our DFT code | r2scan+rvv10 | 500 | Rb4K4Tl4P12O36 | 16.040 | 10 | −94699.56569 | 3.4331 8.2572 | 0.312 | 0.0012 |
| Our DFT code | r2scan+rvv10 | 500 | Rb4K4Tl4P12O36 | 16.117 | 10 | −94699.74477 | 3.3595 8.2402 | 0.296 | 0.0010 |
| Our DFT code | r2scan+rvv10 | 500 | Rb4K4Tl4P12O36 | 16.236 | 10 | −94699.86162 | 3.2537 8.2038 | 0.188 | 0.0023 |
| Our DFT code | r2scan+rvv10 | 500 | Rb4K4Tl4P12O36 | 16.388 | 10 | −94699.91969 | 3.1289 8.1440 | 0.003 | 0.0021 |
| Our DFT code | r2scan+rvv10 | 500 | Rb4K4Tl4P12O36 | 16.425 | 10 | −94699.92495 | 3.1005 8.1297 | −0.036 | 0.0014 |
| Our DFT code | r2scan+rvv10 | 500 | Rb4K4Tl4P12O36 | 16.420 | 10 | −94699.92587 | 3.1043 8.1347 | −0.017 | 0.0013 |
| Our DFT code | r2scan+rvv10 | 500 | Rb4K4Tl4P12O36 | 16.413 | 10 | −94699.92600 | 3.1094 8.1403 | −0.002 | 0.0010 |
| Our DFT code | r2scan+rvv10 | 500 | Rb4K4Tl4P12O36 | 15.670 | 10 | −94700.14130 | 3.6964 8.6126 | −0.024 | 0.0022 |
| Our DFT code | r2scan+rvv10 | 500 | Rb4K4Tl4P12O36 | 15.657 | 10 | −94700.14083 | 3.7062 8.6218 | −0.002 | 0.0011 |
| Our DFT code | r2scan+rvv10 | 500 | Rb4K4Tl4P12O36 | 15.867 | 10 | −94699.69706 | 3.5985 8.4214 | 0.041 | 0.0016 |
| Our DFT code | r2scan+rvv10 | 500 | Rb4K4Tl4P12O36 | 15.891 | 10 | −94699.70164 | 3.5845 8.4049 | 0.005 | 0.0016 |
| Our DFT code | r2scan+rvv10 | 500 | Rb4K4Tl4P12O36 | 15.909 | 10 | −94699.70420 | 3.5755 8.3911 | −0.014 | 0.0019 |
| Our DFT code | r2scan+rvv10 | 500 | Rb4K4Tl4P12O36 | 15.909 | 10 | −94699.70381 | 3.5752 8.3899 | −0.007 | 0.0024 |
| Our DFT code | r2scan+rvv10 | 500 | Rb4K4Tl4P12O36 | 15.909 | 10 | −94699.70328 | 3.5764 8.3904 | 0.002 | 0.0010 |
| Our DFT code | r2scan+rvv10 | 500 | Rb4K4Tl4P12O36 | 15.713 | 10 | −94700.03187 | 3.6814 8.5753 | −0.005 | 0.0016 |
| Our DFT code | r2scan+rvv10 | 500 | Rb4K4Tl4P12O36 | 15.838 | 10 | −94699.81013 | 3.6153 8.4579 | −0.003 | 0.0020 |
